# Optical properties: KRbTlV3Cl9, polymorph F3

The nominal charges in KRbTlV3Cl9 are K +1, Rb +1, Tl +1, V +2 and Cl -1.

Optical properties of KRbTlV3Cl9 in polymorph F3
Orderings: F3-1213 (P1), 60 atoms, standing for 46% of the weight at 300 K; F3-448 (P1), 60 atoms, standing for 37% of the weight at 300 K; F3-88 (P1), 60 atoms, standing for 17% of the weight at 300 K
Each share includes any other orderings that were assigned to it
Spins: parallel, as relaxed; U − J: V 1 eV, as calculated in VASP for this composition, chosen within the range tried to match HSE06's moment
Method: independent electrons in r²SCAN+rVV10+U, shifted by 1.06 eV to HSE06's gap
Left out: excitons, local fields (not in the ±; a field response has them), transitions that need a phonon, spin–orbit coupling in the spectrum, bands over 21 eV up, transitions within an open shell
Not converged: absorption just above the edge, and so its onset and a film's efficiency
Not in the ±: the run with spin–orbit coupling ended with another net spin moment than the run without it (1.8 μB against 36.0 in F3-88), so the gap's change includes a change of the spins, and is unreliable
No result: spin–orbit coupling in F3-1213 (P1) and F3-448 (P1)


VASP, diagonal of the static dielectric tensor before the shift in ordering F3-1213 (P1) (principal values and birefringence use the whole tensor)
     E(ev)        X           Y           Z
    0.000000    3.424778    3.547176    3.426339

VASP, HSE06's levels at the band edges in ordering F3-1213 (P1) (eV)
 spin component 1
 k-point     1 :       0.0000    0.0000    0.0000
  band No.  band energies     occupation
    287       3.2190      1.00000
    288       3.2279      1.00000
    289       6.3023      0.00000
    290       6.3284      0.00000
 spin component 2
 k-point     2 :       0.0000    0.0000    0.3333
  band No.  band energies     occupation
    251       0.1951      1.00000
    252       0.2335      1.00000
    253       6.1857      0.00000
    254       6.2836      0.00000

Direct transitions in r²SCAN+rVV10+U in ordering F3-1213 (P1), with oscillator strengths f along x, y, z
lowest: 1.939 eV at (0, 0, 0.5) in spin 1, (V d 97%) → (V d 70% and Tl p 24%), f = 0.0013, 0.0016, 0.0012
no single one among the 20 lowest at each point (from at most the 11 highest filled bands to at most the 7 lowest empty ones) has f ≥ 0.05

First and highest prominent peaks of the mean ε₂ below 13 eV in ordering F3-1213 (P1)
4.52 eV: 0.35, V d → V d 71% and V d → Tl p 11%
7.40 eV: 4.49, Cl p → V d 49% and Cl p → Tl p 20%
8.08 eV: 4.92, Cl p → V d 58% and Cl p → Tl p 15%

Gap within each spin in ordering F3-1213 (P1), in r²SCAN+U and in HSE06, both at 500 eV on a 1×1×1 mesh plus the band edges' points, with no rVV10 (eV)
spin 1: 1.98, 3.03
spin 2: 5.17, 5.95
with every transition shifted by one spin's change, 0.78 eV: mean permittivity 3.27, mean index at 589 nm 1.844

Colour of daylight after 10 µm in ordering F3-1213 (P1) (CIELAB)
after the shift: L* 100, a* -1, b* 1
with no shift: L* 72, a* -50, b* 64

Weighted means (± is the change between k-meshes, and at least the last digit; the spectrum's two meshes share their count along an axis)
Gap in r²SCAN+rVV10+U (eV): 1.89; by ordering 1.91, 1.88, 1.87
Gap in HSE06 (eV): 2.95 ± 0.01; by ordering 2.96, 2.94, 2.94
Least direct gap after the shift (eV): 3.01 ± 0.01; by ordering 2.99, 3.02, 3.07
Mean electronic permittivity after the shift: 3.21 ± 0.01; by ordering 3.21, 3.20, 3.20
Most that the missing bands could add to it, by the sum rule: 0.34; by ordering 0.34, 0.34, 0.34
Mean permittivity with no shift: 3.46; by ordering 3.47, 3.46, 3.46
Mean index at 589 nm: 1.823 ± 0.001; by ordering 1.824, 1.822, 1.822
Birefringence at 589 nm without local fields: 0.032 ± 0.001; by ordering 0.031, 0.034, 0.034
Abbe number: 34 ± 1; by ordering 34, 34, 35
Energy at which absorption first reaches 1 per µm (eV): 3.80 ± 0.02; by ordering 3.77, 3.81, 3.85
Absorption 0.5 eV above the least direct gap (1/µm): 0.0 ± 0.1; by ordering 0.1, 0.0, 0.0
Ideal solar efficiency of a 500 nm film (%): 0.8 ± 0.1; by ordering 0.9, 0.7, 0.6
Solar limit of a perfect absorber with the same gap (%): 5.2 ± 0.1; by ordering 5.1, 5.3, 5.3
Gap in HSE06 with r²SCAN+U's spin–orbit change (eV), in F3-88 (P1) alone and not a mean: 3.53
Doubtful: that is far above F3-88's 2.94 eV without spin–orbit coupling, whereas the coupling lowers the gaps of F1 and F2. Its run took 4 passes to settle and ended in another spin state



Wall time and hardware
r²SCAN+rVV10+U, self-consistent (for the spectrum; the 2 passes that it took to settle the electrons), in VASP at 600 eV, 60 atoms of F3-1213 (P1), 8 k-points, 345 bands: 8333 s on 60 CPU cores (AMD EPYC)
r²SCAN+rVV10+U, dielectric function at the held density (for the spectrum), in VASP at 600 eV, 60 atoms of F3-1213 (P1), 1 k-point, 720 bands: 318 s on 60 CPU cores (AMD EPYC)
r²SCAN+rVV10+U, dielectric function at the held density (for the spectrum), in VASP at 600 eV, 60 atoms of F3-1213 (P1), 4 k-points, 720 bands: 1237 s on 60 CPU cores (AMD EPYC)
r²SCAN+rVV10+U, dipoles at single k-points at the held density (for the spectrum), in VASP at 600 eV, 60 atoms of F3-1213 (P1), 3 k-points, 360 bands: 1410 s on 60 CPU cores (AMD EPYC)
r²SCAN+U, self-consistent (for HSE06's gap), in VASP at 500 eV, 60 atoms of F3-1213 (P1), 1 k-point, 345 bands: 678 s on 30 CPU cores (Intel(R) Xeon(R) Processor)
r²SCAN+U, continued with the band edges' points (for HSE06's gap), in VASP at 500 eV, 60 atoms of F3-1213 (P1), 2 k-points, 345 bands: 606 s on 30 CPU cores (Intel(R) Xeon(R) Processor)
HSE06, self-consistent from converged r²SCAN+U orbitals (for HSE06's gap), in VASP at 500 eV, 60 atoms of F3-1213 (P1), 2 k-points, 330 bands: 1119 s on 30 CPU cores (Intel(R) Xeon(R) Processor)
r²SCAN+U, self-consistent (for the error bar of HSE06's gap), in VASP at 500 eV, 60 atoms of F3-1213 (P1), 2 k-points, 342 bands: 614 s on 16 CPU cores (AMD EPYC)
r²SCAN+U, continued with the band edges' points (for the error bar of HSE06's gap), in VASP at 500 eV, 60 atoms of F3-1213 (P1), 3 k-points, 344 bands: 431 s on 16 CPU cores (AMD EPYC)
HSE06, self-consistent from converged r²SCAN+U orbitals (for the error bar of HSE06's gap), in VASP at 500 eV, 60 atoms of F3-1213 (P1), 3 k-points, 336 bands: 2867 s on 16 CPU cores (AMD EPYC)
r²SCAN+rVV10+U, self-consistent (for the spectrum), in VASP at 600 eV, 60 atoms of F3-448 (P1), 8 k-points, 345 bands: 5222 s on 60 CPU cores (Intel(R) Xeon(R) Processor)
r²SCAN+rVV10+U, dielectric function at the held density (for the spectrum), in VASP at 600 eV, 60 atoms of F3-448 (P1), 1 k-point, 720 bands: 571 s on 60 CPU cores (Intel(R) Xeon(R) Processor)
r²SCAN+rVV10+U, dielectric function at the held density (for the spectrum), in VASP at 600 eV, 60 atoms of F3-448 (P1), 4 k-points, 720 bands: 1505 s on 60 CPU cores (Intel(R) Xeon(R) Processor)
r²SCAN+rVV10+U, dipoles at single k-points at the held density (for the spectrum), in VASP at 600 eV, 60 atoms of F3-448 (P1), 3 k-points, 360 bands: 1268 s on 60 CPU cores (Intel(R) Xeon(R) Processor)
r²SCAN+U, self-consistent (for HSE06's gap), in VASP at 500 eV, 60 atoms of F3-448 (P1), 1 k-point, 345 bands: 644 s on 30 CPU cores (Intel(R) Xeon(R) Processor)
r²SCAN+U, continued with the band edges' points (for HSE06's gap), in VASP at 500 eV, 60 atoms of F3-448 (P1), 2 k-points, 345 bands: 572 s on 30 CPU cores (Intel(R) Xeon(R) Processor)
HSE06, self-consistent from converged r²SCAN+U orbitals (for HSE06's gap), in VASP at 500 eV, 60 atoms of F3-448 (P1), 2 k-points, 330 bands: 1093 s on 30 CPU cores (Intel(R) Xeon(R) Processor)
r²SCAN+U, self-consistent (for the error bar of HSE06's gap), in VASP at 500 eV, 60 atoms of F3-448 (P1), 2 k-points, 342 bands: 1776 s on 16 CPU cores (AMD EPYC)
r²SCAN+U, continued with the band edges' points (for the error bar of HSE06's gap), in VASP at 500 eV, 60 atoms of F3-448 (P1), 3 k-points, 344 bands: 1146 s on 16 CPU cores (AMD EPYC)
HSE06, self-consistent from converged r²SCAN+U orbitals (for the error bar of HSE06's gap), in VASP at 500 eV, 60 atoms of F3-448 (P1), 3 k-points, 336 bands: 6525 s on 16 CPU cores (AMD EPYC)
r²SCAN+rVV10+U, self-consistent (for the spectrum), in VASP at 600 eV, 60 atoms of F3-88 (P1), 8 k-points, 345 bands: 7241 s on 60 CPU cores (AMD EPYC)
r²SCAN+rVV10+U, dielectric function at the held density (for the spectrum), in VASP at 600 eV, 60 atoms of F3-88 (P1), 1 k-point, 720 bands: 1282 s on 60 CPU cores (AMD EPYC)
r²SCAN+rVV10+U, dielectric function at the held density (for the spectrum), in VASP at 600 eV, 60 atoms of F3-88 (P1), 4 k-points, 720 bands: 2363 s on 60 CPU cores (AMD EPYC)
r²SCAN+rVV10+U, dipoles at single k-points at the held density (for the spectrum), in VASP at 600 eV, 60 atoms of F3-88 (P1), 3 k-points, 360 bands: 2568 s on 60 CPU cores (AMD EPYC)
r²SCAN+U, self-consistent (for HSE06's gap), in VASP at 500 eV, 60 atoms of F3-88 (P1), 1 k-point, 345 bands: 351 s on 30 CPU cores (AMD EPYC)
r²SCAN+U, continued with the band edges' points (for HSE06's gap), in VASP at 500 eV, 60 atoms of F3-88 (P1), 2 k-points, 345 bands: 389 s on 30 CPU cores (AMD EPYC)
HSE06, self-consistent from converged r²SCAN+U orbitals (for HSE06's gap), in VASP at 500 eV, 60 atoms of F3-88 (P1), 2 k-points, 330 bands: 766 s on 30 CPU cores (AMD EPYC)
r²SCAN+U, self-consistent (for the error bar of HSE06's gap), in VASP at 500 eV, 60 atoms of F3-88 (P1), 2 k-points, 342 bands: 1516 s on 16 CPU cores (AMD EPYC)
r²SCAN+U, continued with the band edges' points (for the error bar of HSE06's gap), in VASP at 500 eV, 60 atoms of F3-88 (P1), 3 k-points, 344 bands: 879 s on 16 CPU cores (AMD EPYC)
HSE06, self-consistent from converged r²SCAN+U orbitals (for the error bar of HSE06's gap), in VASP at 500 eV, 60 atoms of F3-88 (P1), 3 k-points, 336 bands: 6026 s on 16 CPU cores (AMD EPYC)
r²SCAN+U, self-consistent (for the spin–orbit change), in VASP at 500 eV, 60 atoms of F3-88 (P1), 1 k-point, 345 bands: 152 s on 60 CPU cores (AMD EPYC)
r²SCAN+U, continued with the band edges' points (for the spin–orbit change), in VASP at 500 eV, 60 atoms of F3-88 (P1), 2 k-points, 345 bands: 193 s on 60 CPU cores (AMD EPYC)
Rough PBE+U steps, only to start the orbitals of spinors (for the spin–orbit change; the 3 starts that it took to settle the electrons), in VASP at 500 eV, 60 atoms of F3-88 (P1), 1 k-point, 690 bands: 588 s on 60 CPU cores (AMD EPYC)
r²SCAN+U with spin–orbit coupling, self-consistent (for the spin–orbit change; the 4 passes that it took to settle the electrons), in VASP at 500 eV, 60 atoms of F3-88 (P1), 1 k-point, 690 bands: 6854 s on 60 CPU cores (AMD EPYC)
r²SCAN+U with spin–orbit coupling, continued with the band edges' points (for the spin–orbit change), in VASP at 500 eV, 60 atoms of F3-88 (P1), 2 k-points, 690 bands: 3666 s on 60 CPU cores (AMD EPYC)

Further known sources of error: the limited number of empty bands.
